# A search under pressure: Ba5MgZnFeAgBr18

DFT here is VASP in r²SCAN+rVV10.

S1 at 5 GPa, as DFT relaxed it:
P1; a 8.781, b 9.153, c 9.337, α 102.1, β 98.2, γ 95.7
Ba 0.827 0.889 0.915
Ba 0.117 0.742 0.420
Ba 0.963 0.304 0.644
Ba 0.451 0.275 0.772
Ba 0.283 0.229 0.242
Mg 0.668 0.940 0.331
Zn 0.830 0.369 0.166
Fe 0.308 0.834 0.911
Ag 0.588 0.628 0.545
Br 0.069 0.706 0.749
Br 0.715 0.541 0.780
Br 0.079 0.476 0.119
Br 0.905 0.144 0.254
Br 0.202 0.086 0.509
Br 0.839 0.928 0.573
Br 0.450 0.739 0.333
Br 0.281 0.470 0.540
Br 0.388 0.608 0.945
Br 0.164 0.121 0.888
Br 0.530 0.006 0.087
Br 0.158 0.876 0.122
Br 0.798 0.739 0.181
Br 0.556 0.393 0.129
Br 0.840 0.507 0.431
Br 0.595 0.193 0.473
Br 0.782 0.213 0.887
Br 0.451 0.887 0.715
Ba has 9 or 10 Br at 3.07–3.65 Å; Mg has 6 Br at 2.52–2.93 Å; Zn has 5 Br at 2.42–2.64 Å; Fe has 5 Br at 2.32–2.53 Å; Ag has 5 Br at 2.61–3.01 Å.

VASP's OSZICAR for S1 at 5 GPa, and the stress from its OUTCAR, to which the script adds a correction for the finite basis (the Pulay stress):
       N       E                     dE             d eps       ncg     rms          rms(c)
DAV:   1     0.304463103203E+04    0.30446E+04   -0.97405E+04 10740   0.186E+03
DAV:   2     0.236686570561E+03   -0.28079E+04   -0.27064E+04 12630   0.686E+02
DAV:   3    -0.439638699195E+03   -0.67633E+03   -0.64835E+03 15885   0.314E+02
DAV:   4    -0.524633548407E+03   -0.84995E+02   -0.81327E+02 16755   0.145E+02
DAV:   5    -0.531863561203E+03   -0.72300E+01   -0.69089E+01 16485   0.399E+01
DAV:   6    -0.532664452840E+03   -0.80089E+00   -0.77325E+00 16095   0.104E+01    0.252E+01
DAV:   7    -0.467536569022E+03    0.65128E+02   -0.63891E+01 14880   0.932E+01    0.119E+01
DAV:   8    -0.466728077383E+03    0.80849E+00   -0.76381E+00 16140   0.348E+01    0.996E+00
DAV:   9    -0.466501467369E+03    0.22661E+00   -0.16655E+00 15525   0.157E+01    0.831E+00
DAV:  10    -0.466130862976E+03    0.37060E+00   -0.14062E+00 15060   0.831E+00    0.469E+00
DAV:  11    -0.466227060751E+03   -0.96198E-01   -0.67026E-01 14940   0.556E+00    0.237E+00
DAV:  12    -0.466233853882E+03   -0.67931E-02   -0.73515E-02 14460   0.348E+00    0.146E+00
DAV:  13    -0.466237914119E+03   -0.40602E-02   -0.18760E-02 15495   0.871E-01    0.678E-01
DAV:  14    -0.466237888646E+03    0.25473E-04   -0.14320E-02 15060   0.847E-01    0.147E-01
DAV:  15    -0.466238267459E+03   -0.37881E-03   -0.29505E-03 15240   0.347E-01    0.113E-01
DAV:  16    -0.466238191615E+03    0.75844E-04   -0.43447E-04 15630   0.323E-01    0.484E-02
DAV:  17    -0.466238208378E+03   -0.16763E-04   -0.11778E-04 14025   0.914E-02    0.338E-02
DAV:  18    -0.466238209529E+03   -0.11510E-05   -0.12543E-05  7575   0.710E-02
   1 F= -.46623821E+03 E0= -.46623821E+03  d E =-.283580E-77  mag=     5.0000
  in kB      48.70854    48.72473    48.67146    -0.08541    -0.01476    -0.04597
  external pressure =       48.70 kB  Pullay stress =        0.00 kB

P1 at 5 GPa, as DFT relaxed it:
P1; a 8.898, b 8.899, c 8.918, α 86.8, β 86.4, γ 86.3
Ba 0.747 0.075 0.939
Ba 0.252 0.247 0.749
Ba 0.074 0.425 0.256
Ba 0.916 0.915 0.425
Ba 0.441 0.747 0.570
Mg 0.832 0.499 0.680
Zn 0.503 0.173 0.334
Fe 0.177 0.823 0.004
Ag 0.555 0.539 0.057
Br 0.220 0.550 0.952
Br 0.911 0.219 0.640
Br 0.443 0.226 0.052
Br 0.437 0.454 0.342
Br 0.093 0.101 0.049
Br 0.843 0.432 0.966
Br 0.140 0.900 0.733
Br 0.778 0.582 0.406
Br 0.909 0.775 0.083
Br 0.117 0.548 0.589
Br 0.781 0.217 0.277
Br 0.772 0.779 0.729
Br 0.548 0.449 0.734
Br 0.227 0.126 0.412
Br 0.585 0.905 0.275
Br 0.550 0.085 0.617
Br 0.223 0.769 0.275
Br 0.454 0.831 0.943
Ba has 9 or 10 Br at 3.08–3.66 Å; Mg has 6 Br at 2.57–2.67 Å; Zn has 6 Br at 2.52–2.65 Å; Fe has 6 Br at 2.49–2.58 Å; Ag has 6 Br at 2.77–3.17 Å.

VASP's OSZICAR for P1 at 5 GPa, and the stress from its OUTCAR, to which the script adds a correction for the finite basis (the Pulay stress):
       N       E                     dE             d eps       ncg     rms          rms(c)
DAV:   1     0.303290992404E+04    0.30329E+04   -0.97717E+04 10830   0.188E+03
DAV:   2     0.231872856862E+03   -0.28010E+04   -0.27005E+04 12630   0.691E+02
DAV:   3    -0.438950924944E+03   -0.67082E+03   -0.64248E+03 15945   0.313E+02
DAV:   4    -0.524163733179E+03   -0.85213E+02   -0.81410E+02 16710   0.145E+02
DAV:   5    -0.531300008177E+03   -0.71363E+01   -0.68319E+01 16425   0.401E+01
DAV:   6    -0.532100858543E+03   -0.80085E+00   -0.77196E+00 16245   0.103E+01    0.247E+01
DAV:   7    -0.467152641458E+03    0.64948E+02   -0.61593E+01 14445   0.908E+01    0.120E+01
DAV:   8    -0.466180310069E+03    0.97233E+00   -0.73260E+00 16320   0.353E+01    0.962E+00
DAV:   9    -0.465915376975E+03    0.26493E+00   -0.16962E+00 15570   0.143E+01    0.794E+00
DAV:  10    -0.465549321400E+03    0.36606E+00   -0.14383E+00 14745   0.883E+00    0.443E+00
DAV:  11    -0.465643413250E+03   -0.94092E-01   -0.63150E-01 14550   0.658E+00    0.220E+00
DAV:  12    -0.465651537900E+03   -0.81246E-02   -0.69887E-02 14565   0.317E+00    0.136E+00
DAV:  13    -0.465655468807E+03   -0.39309E-02   -0.17194E-02 15690   0.134E+00    0.608E-01
DAV:  14    -0.465656055885E+03   -0.58708E-03   -0.13229E-02 15030   0.711E-01    0.190E-01
DAV:  15    -0.465656247724E+03   -0.19184E-03   -0.21359E-03 15210   0.352E-01    0.113E-01
DAV:  16    -0.465656167478E+03    0.80247E-04   -0.70223E-04 15285   0.384E-01    0.595E-02
DAV:  17    -0.465656191804E+03   -0.24327E-04   -0.94540E-05 13155   0.993E-02    0.327E-02
DAV:  18    -0.465656195719E+03   -0.39151E-05   -0.31276E-05  9390   0.769E-02
   1 F= -.46565620E+03 E0= -.46565620E+03  d E =-.651719E-67  mag=     5.0000
  in kB      49.06299    49.02809    49.06054     0.04825     0.02952     0.02779
  external pressure =       49.05 kB  Pullay stress =        0.00 kB

S657 at 5 GPa, as DFT relaxed it:
P1; a 8.870, b 8.903, c 8.933, α 86.9, β 86.8, γ 86.1
Ba 0.842 0.861 0.857
Ba 0.667 0.359 0.005
Ba 0.348 0.007 0.675
Ba 0.177 0.183 0.173
Ba 0.003 0.691 0.345
Mg 0.259 0.592 0.921
Zn 0.581 0.931 0.271
Fe 0.917 0.282 0.585
Ag 0.524 0.554 0.540
Br 0.830 0.065 0.158
Br 0.695 0.154 0.697
Br 0.048 0.169 0.826
Br 0.478 0.051 0.011
Br 0.382 0.373 0.765
Br 0.830 0.509 0.716
Br 0.507 0.715 0.828
Br 0.360 0.784 0.384
Br 0.711 0.830 0.512
Br 0.133 0.718 0.690
Br 0.033 0.036 0.476
Br 0.473 0.165 0.376
Br 0.150 0.386 0.477
Br 0.008 0.483 0.047
Br 0.370 0.483 0.163
Br 0.765 0.396 0.376
Br 0.698 0.704 0.150
Br 0.154 0.844 0.048
Ba has 9 or 10 Br at 3.09–3.76 Å; Mg has 6 Br at 2.54–2.66 Å; Zn has 6 Br at 2.45–2.70 Å; Fe has 6 Br at 2.45–2.62 Å; Ag has 6 Br at 2.78–3.20 Å.

VASP's OSZICAR for S657 at 5 GPa, and the stress from its OUTCAR, to which the script adds a correction for the finite basis (the Pulay stress):
       N       E                     dE             d eps       ncg     rms          rms(c)
DAV:   1     0.301877570169E+04    0.30188E+04   -0.97985E+04 10995   0.188E+03
DAV:   2     0.224874163685E+03   -0.27939E+04   -0.26938E+04 12630   0.688E+02
DAV:   3    -0.439517311490E+03   -0.66439E+03   -0.63629E+03 15780   0.313E+02
DAV:   4    -0.524059743804E+03   -0.84542E+02   -0.80838E+02 16770   0.145E+02
DAV:   5    -0.531220968901E+03   -0.71612E+01   -0.68441E+01 16335   0.400E+01
DAV:   6    -0.532022180259E+03   -0.80121E+00   -0.77200E+00 16260   0.104E+01    0.247E+01
DAV:   7    -0.467123408602E+03    0.64899E+02   -0.61103E+01 14460   0.918E+01    0.119E+01
DAV:   8    -0.466160777583E+03    0.96263E+00   -0.74817E+00 16320   0.355E+01    0.962E+00
DAV:   9    -0.465899304015E+03    0.26147E+00   -0.16756E+00 15225   0.143E+01    0.799E+00
DAV:  10    -0.465532345748E+03    0.36696E+00   -0.14518E+00 14745   0.877E+00    0.445E+00
DAV:  11    -0.465629536860E+03   -0.97191E-01   -0.64695E-01 15000   0.644E+00    0.222E+00
DAV:  12    -0.465635502759E+03   -0.59659E-02   -0.65605E-02 14115   0.316E+00    0.140E+00
DAV:  13    -0.465639641038E+03   -0.41383E-02   -0.17893E-02 15615   0.120E+00    0.640E-01
DAV:  14    -0.465640288107E+03   -0.64707E-03   -0.13144E-02 15030   0.655E-01    0.171E-01
DAV:  15    -0.465640513727E+03   -0.22562E-03   -0.21977E-03 15225   0.315E-01    0.109E-01
DAV:  16    -0.465640430341E+03    0.83386E-04   -0.58483E-04 15300   0.336E-01    0.527E-02
DAV:  17    -0.465640451337E+03   -0.20996E-04   -0.81194E-05 12705   0.632E-02    0.347E-02
DAV:  18    -0.465640458439E+03   -0.71017E-05   -0.27320E-05  9675   0.867E-02
   1 F= -.46564046E+03 E0= -.46564046E+03  d E =-.883257E-41  mag=     5.0000
  in kB      49.35100    49.24393    49.26953     0.05171     0.01720     0.09777
  external pressure =       49.29 kB  Pullay stress =        0.00 kB

ZnBr2 at 5 GPa, as DFT relaxed it:
P42/nmc (origin choice 1); a 3.711, b 3.711, c 10.528, α 90.0, β 90.0, γ 90.0
Zn 2b 0.500 0.500 0.000
Br 4d 0.000 0.500 0.140
Zn has 4 Br at 2.37 Å.

VASP's OSZICAR for ZnBr2 at 5 GPa, and the stress from its OUTCAR, to which the script adds a correction for the finite basis (the Pulay stress):
       N       E                     dE             d eps       ncg     rms          rms(c)
DAV:   1    -0.750723243466E+02   -0.75072E+02   -0.11336E+00  2544   0.197E+01    0.117E+00
DAV:   2    -0.750366916134E+02    0.35633E-01   -0.23304E-01  2336   0.183E+01    0.274E-01
DAV:   3    -0.750374558622E+02   -0.76425E-03   -0.11485E-02  2776   0.334E+00    0.169E-01
DAV:   4    -0.750375340422E+02   -0.78180E-04   -0.38045E-03  2656   0.576E-01    0.621E-02
DAV:   5    -0.750375360254E+02   -0.19832E-05   -0.33991E-04  2688   0.402E-01    0.301E-02
DAV:   6    -0.750374557082E+02    0.80317E-04   -0.71769E-05  2616   0.198E-01    0.503E-03
DAV:   7    -0.750374661534E+02   -0.10445E-04   -0.35215E-06  1560   0.454E-02    0.285E-03
DAV:   8    -0.750374683639E+02   -0.22106E-05   -0.32789E-06  1376   0.191E-02    0.130E-03
DAV:   9    -0.750374693239E+02   -0.95994E-06   -0.12437E-06  1248   0.425E-02
   1 F= -.75037469E+02 E0= -.75037469E+02  d E =-.315035E-12
  in kB      49.42959    49.42959    49.84966     0.00000     0.00000     0.00000
  external pressure =       49.57 kB  Pullay stress =        0.00 kB

AgBr at 5 GPa, as DFT relaxed it:
Fm-3m; a 5.587, b 5.587, c 5.587, α 90.0, β 90.0, γ 90.0
Ag 4b 0.500 0.000 0.000
Br 4a 0.000 0.000 0.000
Ag has 6 Br at 2.79 Å.

VASP's OSZICAR for AgBr at 5 GPa, and the stress from its OUTCAR, to which the script adds a correction for the finite basis (the Pulay stress):
       N       E                     dE             d eps       ncg     rms          rms(c)
DAV:   1    -0.326607356449E+02   -0.32661E+02   -0.71471E-01  1648   0.712E+00    0.837E-01
DAV:   2    -0.326542782395E+02    0.64574E-02   -0.25757E-02  1888   0.211E+00    0.525E-01
DAV:   3    -0.326529034118E+02    0.13748E-02   -0.29832E-03  1984   0.562E-01    0.181E-01
DAV:   4    -0.326527425913E+02    0.16082E-03   -0.81974E-04  1744   0.458E-01    0.282E-02
DAV:   5    -0.326527314265E+02    0.11165E-04   -0.82700E-05  1808   0.153E-01    0.145E-02
DAV:   6    -0.326527375177E+02   -0.60911E-05   -0.94828E-06  1904   0.231E-02    0.108E-03
DAV:   7    -0.326527371557E+02    0.36196E-06   -0.33286E-07  1424   0.330E-03
   1 F= -.32652737E+02 E0= -.32652737E+02  d E =-.197073E-39
  in kB      45.42706    45.42706    45.42706     0.00000     0.00000    -0.00000
  external pressure =       45.43 kB  Pullay stress =        0.00 kB

FeBr3 at 5 GPa, as DFT relaxed it:
R-3; a 6.138, b 6.138, c 17.174, α 90.0, β 90.0, γ 120.0
Fe 6c 0.667 0.333 0.000
Br 18f 0.663 0.999 0.916
Fe has 6 Br at 2.50 Å.

VASP's OSZICAR for FeBr3 at 5 GPa, and the stress from its OUTCAR, to which the script adds a correction for the finite basis (the Pulay stress):
       N       E                     dE             d eps       ncg     rms          rms(c)
DAV:   1     0.904808209437E+03    0.90481E+03   -0.39883E+04 15952   0.244E+03
DAV:   2     0.100601144250E+02   -0.89475E+03   -0.84119E+03 15504   0.902E+02
DAV:   3    -0.136203794571E+03   -0.14626E+03   -0.14082E+03 17072   0.399E+02
DAV:   4    -0.146236863385E+03   -0.10033E+02   -0.99243E+01 16580   0.105E+02
DAV:   5    -0.146627966148E+03   -0.39110E+00   -0.38848E+00 16144   0.160E+01
DAV:   6    -0.146648393286E+03   -0.20427E-01   -0.20340E-01 15432   0.425E+00    0.258E+01
DAV:   7    -0.114683537788E+03    0.31965E+02   -0.44874E+01 15152   0.214E+02    0.122E+01
DAV:   8    -0.113889100376E+03    0.79444E+00   -0.96931E+00 17200   0.138E+02    0.123E+01
DAV:   9    -0.113936490949E+03   -0.47391E-01   -0.14883E+00 15364   0.450E+01    0.103E+01
DAV:  10    -0.113895249599E+03    0.41241E-01   -0.18577E-01 15616   0.660E+00    0.829E+00
DAV:  11    -0.113905023390E+03   -0.97738E-02   -0.65809E-01 12708   0.223E+01    0.314E+00
DAV:  12    -0.113903903773E+03    0.11196E-02   -0.78805E-02 15840   0.980E+00    0.143E+00
DAV:  13    -0.113905389910E+03   -0.14861E-02   -0.11989E-02 15694   0.132E+00    0.631E-01
DAV:  14    -0.113905976849E+03   -0.58694E-03   -0.41889E-03 16544   0.132E+00    0.304E-01
DAV:  15    -0.113906911947E+03   -0.93510E-03   -0.22983E-03 14668   0.119E+00    0.191E-01
DAV:  16    -0.113906648238E+03    0.26371E-03   -0.33206E-04 15168   0.860E-01    0.720E-02
DAV:  17    -0.113906618558E+03    0.29680E-04   -0.32267E-04 15880   0.708E-01    0.416E-02
DAV:  18    -0.113906650301E+03   -0.31742E-04   -0.63757E-05 12200   0.369E-01    0.138E-02
DAV:  19    -0.113906633736E+03    0.16565E-04   -0.19723E-06  7048   0.131E-01    0.870E-03
DAV:  20    -0.113906636545E+03   -0.28093E-05   -0.32914E-06  6576   0.665E-02    0.479E-03
DAV:  21    -0.113906638294E+03   -0.17490E-05   -0.54963E-06  7400   0.297E-02
   1 F= -.11390664E+03 E0= -.11390664E+03  d E =-.115967E-15  mag=    10.0000
  in kB      42.72065    42.72065    42.80250     0.00008     0.00000     0.00000
  external pressure =       42.75 kB  Pullay stress =        0.00 kB

BaBr2 at 5 GPa, as DFT relaxed it:
P-62m; a 8.213, b 8.213, c 4.594, α 90.0, β 90.0, γ 120.0
Ba 1b 0.000 0.000 0.500
Ba 2c 0.667 0.333 0.000
Br 3f 0.000 0.257 0.000
Br 3g 0.591 0.000 0.500
Ba has 9 Br at 3.10–3.38 Å.

VASP's OSZICAR for BaBr2 at 5 GPa, and the stress from its OUTCAR, to which the script adds a correction for the finite basis (the Pulay stress):
       N       E                     dE             d eps       ncg     rms          rms(c)
DAV:   1    -0.183020303485E+03   -0.18302E+03   -0.23868E+00  1152   0.858E+00    0.111E+00
DAV:   2    -0.183018183819E+03    0.21197E-02   -0.17642E-01  1584   0.275E+00    0.793E-01
DAV:   3    -0.183006675628E+03    0.11508E-01   -0.10508E-01  1384   0.129E+00    0.270E-01
DAV:   4    -0.183005004581E+03    0.16710E-02   -0.20236E-02  1472   0.691E-01    0.150E-01
DAV:   5    -0.183005354139E+03   -0.34956E-03   -0.58808E-04  1552   0.156E-01    0.915E-02
DAV:   6    -0.183005169870E+03    0.18427E-03   -0.91640E-04  1360   0.119E-01    0.166E-02
DAV:   7    -0.183005188022E+03   -0.18152E-04   -0.12716E-04  1400   0.582E-02    0.168E-02
DAV:   8    -0.183005184636E+03    0.33859E-05   -0.64296E-06  1120   0.149E-02    0.477E-03
DAV:   9    -0.183005183864E+03    0.77184E-06   -0.16902E-06   792   0.132E-02
   1 F= -.18300518E+03 E0= -.18300518E+03  d E =-.134608E-20
  in kB      49.78312    49.78312    49.57663     0.00000    -0.00000     0.00000
  external pressure =       49.71 kB  Pullay stress =        0.00 kB

MgBr2 at 5 GPa, as DFT relaxed it:
P-3m1; a 3.696, b 3.696, c 5.805, α 90.0, β 90.0, γ 120.0
Mg 1a 0.000 0.000 0.000
Br 2d 0.333 0.667 0.257
Mg has 6 Br at 2.61 Å.

VASP's OSZICAR for MgBr2 at 5 GPa, and the stress from its OUTCAR, to which the script adds a correction for the finite basis (the Pulay stress):
       N       E                     dE             d eps       ncg     rms          rms(c)
DAV:   1    -0.351775329450E+02   -0.35178E+02   -0.70954E-01  1808   0.268E+00    0.386E-01
DAV:   2    -0.351703145882E+02    0.72184E-02   -0.25556E-02  2512   0.502E-01    0.193E-01
DAV:   3    -0.351690411041E+02    0.12735E-02   -0.86677E-03  2192   0.234E-01    0.744E-02
DAV:   4    -0.351690666718E+02   -0.25568E-04   -0.40448E-04  2352   0.730E-02    0.254E-02
DAV:   5    -0.351690639255E+02    0.27463E-05   -0.60710E-05  2384   0.274E-02    0.603E-03
DAV:   6    -0.351690634425E+02    0.48305E-06   -0.37923E-06  2320   0.574E-03
   1 F= -.35169063E+02 E0= -.35169063E+02  d E =-.161315E-32
  in kB      49.34264    49.34264    49.95756    -0.00000    -0.00000     0.00000
  external pressure =       49.55 kB  Pullay stress =        0.00 kB
